# A search under pressure: Na4SrTe2F2

DFT here is VASP in r²SCAN+rVV10.

S1 at 5 GPa, as DFT relaxed it:
Cmcm; a 4.432, b 25.195, c 6.373, α 90.0, β 90.0, γ 90.0
Na 8f 0.000 0.624 0.497
Na 4c 0.000 0.939 0.750
Na 4b 0.500 0.000 0.500
Sr 4c 0.500 0.715 0.750
Te 4c 0.000 0.936 0.250
Te 4c 0.000 0.814 0.750
F 4c 0.000 0.681 0.750
F 4c 0.500 0.938 0.750
Na has 6 Te/F at 2.15–3.19 Å; Sr has 6 Te/F at 2.38–3.34 Å.

VASP's OSZICAR for S1 at 5 GPa, and the stress from its OUTCAR, to which the script adds a correction for the finite basis (the Pulay stress):
       N       E                     dE             d eps       ncg     rms          rms(c)
DAV:   1    -0.215718902839E+03   -0.21572E+03   -0.32713E+00  3600   0.114E+01    0.200E+01
DAV:   2    -0.215717110431E+03    0.17924E-02   -0.39503E-01  4152   0.470E+00    0.129E+01
DAV:   3    -0.215708565900E+03    0.85445E-02   -0.13467E-01  4704   0.321E+00    0.334E+00
DAV:   4    -0.215703827338E+03    0.47386E-02   -0.46781E-02  4336   0.170E+00    0.162E+00
DAV:   5    -0.215702732733E+03    0.10946E-02   -0.33876E-03  4696   0.382E-01    0.201E-01
DAV:   6    -0.215702619282E+03    0.11345E-03   -0.82151E-04  4672   0.194E-01    0.390E-01
DAV:   7    -0.215702452765E+03    0.16652E-03   -0.16457E-04  4448   0.785E-02    0.645E-02
DAV:   8    -0.215702435813E+03    0.16952E-04   -0.67795E-05  4200   0.720E-02    0.332E-02
DAV:   9    -0.215702408067E+03    0.27746E-04   -0.14508E-05  3352   0.351E-02    0.261E-02
DAV:  10    -0.215702416181E+03   -0.81136E-05   -0.64020E-06  2304   0.209E-02    0.683E-03
DAV:  11    -0.215702417103E+03   -0.92231E-06   -0.17641E-06  2040   0.121E-02
   1 F= -.21570242E+03 E0= -.21570242E+03  d E =-.130657E-16
  in kB      48.65758    49.88270    49.95573     0.00000     0.00000     0.00000
  external pressure =       49.50 kB  Pullay stress =        0.00 kB

S218 at 5 GPa, as DFT relaxed it:
I4/mmm; a 10.374, b 10.374, c 6.472, α 90.0, β 90.0, γ 90.0
Na 8j 0.814 0.500 0.000
Na 8f 0.250 0.750 0.750
Sr 4e 0.000 0.000 0.257
Te 8i 0.000 0.278 0.000
F 8h 0.365 0.635 0.000
Na has 6 Te/F at 2.32–3.26 Å; Sr has 8 Te/F at 2.52–3.33 Å.

VASP's OSZICAR for S218 at 5 GPa, and the stress from its OUTCAR, to which the script adds a correction for the finite basis (the Pulay stress):
       N       E                     dE             d eps       ncg     rms          rms(c)
DAV:   1    -0.215218572563E+03   -0.21522E+03   -0.34665E+00  2584   0.104E+01    0.229E+01
DAV:   2    -0.215192026793E+03    0.26546E-01   -0.26192E-01  3080   0.400E+00    0.146E+01
DAV:   3    -0.215187838896E+03    0.41879E-02   -0.13427E-01  3176   0.257E+00    0.424E+00
DAV:   4    -0.215182537181E+03    0.53017E-02   -0.46620E-02  3072   0.148E+00    0.277E+00
DAV:   5    -0.215181262803E+03    0.12744E-02   -0.32750E-03  3304   0.384E-01    0.230E-01
DAV:   6    -0.215181253005E+03    0.97979E-05   -0.40575E-04  3424   0.160E-01    0.114E-01
DAV:   7    -0.215181106793E+03    0.14621E-03   -0.36342E-05  2848   0.413E-02    0.196E-01
DAV:   8    -0.215181158565E+03   -0.51772E-04   -0.37933E-05  2736   0.360E-02    0.129E-02
DAV:   9    -0.215181152447E+03    0.61180E-05   -0.29761E-06  1560   0.159E-02    0.152E-02
DAV:  10    -0.215181155912E+03   -0.34652E-05   -0.14142E-06  1472   0.809E-03
   1 F= -.21518116E+03 E0= -.21518116E+03  d E =-.116907E-37
  in kB      49.81937    49.81937    49.20354    -0.00000     0.00000     0.00000
  external pressure =       49.61 kB  Pullay stress =        0.00 kB

S24 at 5 GPa, as DFT relaxed it:
Pmm2; a 4.481, b 4.503, c 17.759, α 90.0, β 90.0, γ 90.0
Na 1d 0.500 0.500 0.636
Na 1b 0.000 0.500 0.974
Na 1b 0.000 0.500 0.501
Na 1b 0.000 0.500 0.251
Na 1c 0.500 0.000 0.251
Na 1d 0.500 0.500 0.377
Na 1d 0.500 0.500 0.129
Na 1c 0.500 0.000 0.501
Sr 1a 0.000 0.000 0.789
Sr 1c 0.500 0.000 0.973
Te 1d 0.500 0.500 0.824
Te 1a 0.000 0.000 0.618
Te 1a 0.000 0.000 0.373
Te 1a 0.000 0.000 0.119
F 1d 0.500 0.500 0.009
F 1a 0.000 0.000 0.928
F 1d 0.500 0.500 0.501
F 1d 0.500 0.500 0.250
Na has 6 or 8 Te/F at 2.13–3.48 Å; Sr has 6 or 8 Te/F at 2.34–3.48 Å.

VASP's OSZICAR for S24 at 5 GPa, and the stress from its OUTCAR, to which the script adds a correction for the finite basis (the Pulay stress):
       N       E                     dE             d eps       ncg     rms          rms(c)
DAV:   1    -0.215403217081E+03   -0.21540E+03   -0.32254E+00  3600   0.105E+01    0.196E+01
DAV:   2    -0.215393616711E+03    0.96004E-02   -0.29676E-01  4184   0.402E+00    0.125E+01
DAV:   3    -0.215387522147E+03    0.60946E-02   -0.11640E-01  4632   0.274E+00    0.308E+00
DAV:   4    -0.215383118239E+03    0.44039E-02   -0.40463E-02  4392   0.147E+00    0.177E+00
DAV:   5    -0.215382031604E+03    0.10866E-02   -0.28425E-03  4432   0.369E-01    0.153E-01
DAV:   6    -0.215382023262E+03    0.83417E-05   -0.75294E-04  4552   0.187E-01    0.357E-01
DAV:   7    -0.215381877684E+03    0.14558E-03   -0.94824E-05  4360   0.637E-02    0.688E-02
DAV:   8    -0.215381834888E+03    0.42796E-04   -0.25834E-05  4096   0.383E-02    0.160E-02
DAV:   9    -0.215381829874E+03    0.50144E-05   -0.10565E-05  3168   0.201E-02
   1 F= -.21538183E+03 E0= -.21538183E+03  d E =-.152697E-27
  in kB      49.47457    49.45386    50.15313     0.00000     0.00000     0.00000
  external pressure =       49.69 kB  Pullay stress =        0.00 kB

SrTe at 5 GPa, as DFT relaxed it:
Fm-3m; a 6.441, b 6.441, c 6.441, α 90.0, β 90.0, γ 90.0
Sr 4a 0.000 0.000 0.000
Te 4b 0.500 0.000 0.000
Sr has 6 Te at 3.22 Å.

VASP's OSZICAR for SrTe at 5 GPa, and the stress from its OUTCAR, to which the script adds a correction for the finite basis (the Pulay stress):
       N       E                     dE             d eps       ncg     rms          rms(c)
DAV:   1    -0.487707863379E+02   -0.48771E+02   -0.53593E-01  1024   0.263E+00    0.101E+01
DAV:   2    -0.487699244827E+02    0.86186E-03   -0.13677E-02  1440   0.477E-01    0.572E+00
DAV:   3    -0.487698034815E+02    0.12100E-03   -0.83431E-03  1248   0.321E-01    0.598E-01
DAV:   4    -0.487696418422E+02    0.16164E-03   -0.11743E-03  1184   0.135E-01    0.740E-01
DAV:   5    -0.487696499817E+02   -0.81395E-05   -0.70888E-05  1376   0.367E-02    0.163E-01
DAV:   6    -0.487696505741E+02   -0.59242E-06   -0.37074E-06  1312   0.781E-03
   1 F= -.48769651E+02 E0= -.48769651E+02  d E =-.723911E-36
  in kB      48.30183    48.30183    48.30183     0.00000     0.00000    -0.00000
  external pressure =       48.30 kB  Pullay stress =        0.00 kB

SrF2 at 5 GPa, as DFT relaxed it:
Pnma; a 6.097, b 3.683, c 7.301, α 90.0, β 90.0, γ 90.0
Sr 4c 0.751 0.750 0.382
F 4c 0.645 0.750 0.069
F 4c 0.031 0.750 0.827
Sr has 9 F at 2.37–2.73 Å.

VASP's OSZICAR for SrF2 at 5 GPa, and the stress from its OUTCAR, to which the script adds a correction for the finite basis (the Pulay stress):
       N       E                     dE             d eps       ncg     rms          rms(c)
DAV:   1    -0.151764778228E+03   -0.15176E+03   -0.23768E+00  4164   0.117E+01    0.249E+01
DAV:   2    -0.151731779781E+03    0.32998E-01   -0.11997E-01  5112   0.333E+00    0.139E+01
DAV:   3    -0.151729863203E+03    0.19166E-02   -0.43045E-02  4688   0.114E+00    0.106E+00
DAV:   4    -0.151728765699E+03    0.10975E-02   -0.77348E-03  4976   0.845E-01    0.100E+00
DAV:   5    -0.151728860798E+03   -0.95099E-04   -0.36595E-04  4904   0.135E-01    0.666E-01
DAV:   6    -0.151728823199E+03    0.37599E-04   -0.16744E-04  4368   0.831E-02    0.121E-01
DAV:   7    -0.151728823023E+03    0.17590E-06   -0.98583E-06  3280   0.334E-02
   1 F= -.15172882E+03 E0= -.15172882E+03  d E =-.500825E-26
  in kB      47.01466    47.32446    47.36642     0.00000     0.00000     0.00000
  external pressure =       47.24 kB  Pullay stress =        0.00 kB

Na3TeF at 5 GPa, as DFT relaxed it:
Pm-3m; a 4.465, b 4.465, c 4.465, α 90.0, β 90.0, γ 90.0
Na 3c 0.500 0.000 0.500
Te 1a 0.000 0.000 0.000
F 1b 0.500 0.500 0.500
Na has 6 Te/F at 2.23–3.16 Å.

VASP's OSZICAR for Na3TeF at 5 GPa, and the stress from its OUTCAR, to which the script adds a correction for the finite basis (the Pulay stress):
       N       E                     dE             d eps       ncg     rms          rms(c)
DAV:   1    -0.471587570168E+02   -0.47159E+02   -0.65139E-01   680   0.627E+00    0.144E+00
DAV:   2    -0.471542864756E+02    0.44705E-02   -0.54588E-02   864   0.262E+00    0.145E+00
DAV:   3    -0.471531470664E+02    0.11394E-02   -0.34364E-03   976   0.698E-01    0.765E-01
DAV:   4    -0.471523756013E+02    0.77147E-03   -0.48672E-04   872   0.364E-01    0.185E-01
DAV:   5    -0.471520377167E+02    0.33788E-03   -0.10863E-04   976   0.112E-01    0.200E-02
DAV:   6    -0.471519369306E+02    0.10079E-03   -0.22514E-05  1088   0.693E-02    0.132E-02
DAV:   7    -0.471519117692E+02    0.25161E-04   -0.49924E-06   824   0.256E-02    0.770E-03
DAV:   8    -0.471519031639E+02    0.86053E-05   -0.43113E-07   536   0.628E-03    0.334E-03
DAV:   9    -0.471519048143E+02   -0.16504E-05   -0.98398E-08   512   0.259E-03    0.558E-04
DAV:  10    -0.471519050544E+02   -0.24003E-06   -0.31125E-08   480   0.262E-03
   1 F= -.47151905E+02 E0= -.47151905E+02  d E =-.480381E-20
  in kB      49.38824    49.38824    49.38824    -0.00000    -0.00000     0.00000
  external pressure =       49.39 kB  Pullay stress =        0.00 kB
